# Self-consistent phonons for S1: CsNa5O3

Its self-consistent runs, the preliminary ones and those for corrections included. Energies and band edges depend on the cutoff and k-points, and different programs and functionals share no zero. A gap that is reported also takes in k-points off these meshes
| Program | Functional | Cutoff (eV) | Cell | Å³/atom | k-points | Energy (eV) | Band edges on its mesh (eV) | Pressure (GPa) | Largest force (eV/Å) |
| --- | --- | --- | --- | --- | --- | --- | --- | --- | --- |
| Our DFT code | r2scan+rvv10 | 500 | Cs2Na10O6 | 15.853 | 10 | −29667.25249 | 4.8984 7.3566 | 0.212 | 0.0148 |
| Our DFT code | r2scan+rvv10 | 500 | Cs2Na10O6 | 15.954 | 10 | −29667.25418 | 4.8467 7.2796 | −0.005 | 0.0017 |
| Our DFT code | r2scan+rvv10 | 500 | Cs2Na10O6 | 15.954 | 25 | −29667.25436 | 4.8465 7.2796 | −0.004 | 0.0018 |
| Our DFT code | r2scan+rvv10 | 500 | Cs2Na10O6 | 15.954 | 16 | −29667.25439 | 4.8263 7.5286 | −0.004 | 0.0018 |
| Our DFT code | r2scan+rvv10 | 500 | Cs8Na40O24 | 17.310 | 4 | −118661.55924 | 4.5296 6.4326 | 0.079 | 2.8321 |
| Our DFT code | r2scan+rvv10 | 500 | Cs8Na40O24 | 17.310 | 4 | −118662.25788 | 4.5028 6.2016 | −0.142 | 1.8198 |
| Our DFT code | r2scan+rvv10 | 500 | Cs8Na40O24 | 17.310 | 4 | −118662.11969 | 4.7297 6.2432 | 0.133 | 5.7806 |
| Our DFT code | r2scan+rvv10 | 500 | Cs8Na40O24 | 17.310 | 4 | −118661.26821 | 4.6337 6.1514 | 0.037 | 3.6918 |
| Our DFT code | r2scan+rvv10 | 500 | Cs8Na40O24 | 17.310 | 4 | −118661.77040 | 4.3686 5.9279 | 0.100 | 2.8188 |
| Our DFT code | r2scan+rvv10 | 500 | Cs8Na40O24 | 17.310 | 4 | −118662.88487 | 4.4117 5.8951 | 0.078 | 1.8517 |
| Our DFT code | r2scan+rvv10 | 500 | Cs8Na40O24 | 17.310 | 4 | −118663.32825 | 4.4866 6.0121 | −0.415 | 1.5524 |
| Our DFT code | r2scan+rvv10 | 500 | Cs8Na40O24 | 17.310 | 4 | −118661.16447 | 4.5220 6.0654 | 0.085 | 3.0811 |
| Our DFT code | r2scan+rvv10 | 500 | Cs8Na40O24 | 17.310 | 4 | −118662.21617 | 4.5120 6.0460 | −0.118 | 1.9186 |
